# A comparison of methods: Ba5MgZnFeAgBr18 (part 1 of 2)

The nominal charges in Ba5MgZnFeAgBr18 are Ba +2, Mg +2, Zn +2, Fe +2, Ag +2 and Br -1.

VASP's OUTCAR for polymorph F1, relaxed in r2SCAN+D3(BJ)
  FREE ENERGIE OF THE ION-ELECTRON SYSTEM (eV)
  ---------------------------------------------------
  free  energy   TOTEN  =      -478.1998355621 eV
  energy  without entropy=     -478.1998355621  energy(sigma->0) =     -478.19983556
 Edisp (eV)   -3.39299
  in kB      -0.96942    -0.93824    -1.00911     0.00382    -0.00236    -0.01783
  external pressure =       -0.97 kB  Pullay stress =        0.00 kB
 VOLUME and BASIS-vectors are now :
 -----------------------------------------------------------------------------
  energy-cutoff  :      600.00
  volume of cell :      838.34
      direct lattice vectors                 reciprocal lattice vectors
     9.190173777  0.007158401  0.000388612     0.108802676  0.010770260  0.019056070
    -0.954127022  9.608596488  0.017028419    -0.000081922  0.104027932  0.021106874
    -1.471319755 -1.926546012  9.489518296    -0.000004309 -0.000187113  0.105340771
  length of vectors
     9.190176573  9.655867378  9.794249275     0.110982677  0.106147621  0.105340938

VASP's OUTCAR for polymorph F1, relaxed in r2SCAN+D4
  FREE ENERGIE OF THE ION-ELECTRON SYSTEM (eV)
  ---------------------------------------------------
  free  energy   TOTEN  =      -477.2956419079 eV
  energy  without entropy=     -477.2956419079  energy(sigma->0) =     -477.29564191
  Edisp (eV):   -2.45788
  in kB      -1.15790    -1.10971    -1.16297     0.00246     0.01387    -0.00967
  external pressure =       -1.14 kB  Pullay stress =        0.00 kB
 VOLUME and BASIS-vectors are now :
 -----------------------------------------------------------------------------
  energy-cutoff  :      600.00
  volume of cell :      847.36
      direct lattice vectors                 reciprocal lattice vectors
     9.216856120  0.010852093 -0.003453877     0.108491453  0.010651975  0.019023922
    -0.953056758  9.651717685  0.030942879    -0.000114069  0.103530254  0.020893465
    -1.480332326 -1.922601013  9.518694388     0.000039737 -0.000332686  0.104995408
  length of vectors
     9.216863156  9.698707590  9.823101409     0.110660605  0.105617533  0.104995943

VASP's OUTCAR for polymorph S23, relaxed in r2SCAN+D3(BJ)
  FREE ENERGIE OF THE ION-ELECTRON SYSTEM (eV)
  ---------------------------------------------------
  free  energy   TOTEN  =      -956.1305843483 eV
  energy  without entropy=     -956.1305843483  energy(sigma->0) =     -956.13058435
 Edisp (eV)   -6.72856
  in kB      -0.77753    -0.87618    -0.82833    -0.03819    -0.02832     0.03059
  external pressure =       -0.83 kB  Pullay stress =        0.00 kB
 VOLUME and BASIS-vectors are now :
 -----------------------------------------------------------------------------
  energy-cutoff  :      600.00
  volume of cell :     1690.55
      direct lattice vectors                 reciprocal lattice vectors
     9.675074958 -0.000158456  0.005899846     0.103346019  0.017871327  0.020738191
    -1.664078515  9.612635187  0.008937153    -0.000008630  0.104012498  0.016945062
    -3.134626717 -2.960809529 18.172500756    -0.000033548 -0.000056955  0.055013133
  length of vectors
     9.675076758  9.755613380 18.677046379     0.106910507  0.105383751  0.055013173

VASP's OUTCAR for polymorph S23, relaxed in r2SCAN+D4
  FREE ENERGIE OF THE ION-ELECTRON SYSTEM (eV)
  ---------------------------------------------------
  free  energy   TOTEN  =      -954.3411335854 eV
  energy  without entropy=     -954.3411335854  energy(sigma->0) =     -954.34113359
  Edisp (eV):   -4.88131
  in kB      -1.04025    -1.12385    -1.08406    -0.01945    -0.03285     0.03163
  external pressure =       -1.08 kB  Pullay stress =        0.00 kB
 VOLUME and BASIS-vectors are now :
 -----------------------------------------------------------------------------
  energy-cutoff  :      600.00
  volume of cell :     1707.74
      direct lattice vectors                 reciprocal lattice vectors
     9.698085802  0.008839124  0.001979191     0.103092789  0.017680773  0.020715990
    -1.659107671  9.658693602  0.012978716    -0.000097769  0.103494218  0.016861988
    -3.152243540 -2.972115056 18.223742610    -0.000011127 -0.000075627  0.054859212
  length of vectors
     9.698090032  9.800161672 18.731655078     0.106629664  0.104858902  0.054859265

VASP's OUTCAR for polymorph F2, relaxed in r2SCAN+D3(BJ)
  FREE ENERGIE OF THE ION-ELECTRON SYSTEM (eV)
  ---------------------------------------------------
  free  energy   TOTEN  =      -956.13057680 eV
  energy  without entropy=     -956.13057680  energy(sigma->0) =     -956.13057680
 Edisp (eV)   -6.64749
  in kB      -0.91844    -0.93169    -0.87406    -0.02131    -0.03382    -0.03204
  external pressure =       -0.91 kB  Pullay stress =        0.00 kB
 VOLUME and BASIS-vectors are now :
 -----------------------------------------------------------------------------
  energy-cutoff  :      600.00
  volume of cell :     1708.38
      direct lattice vectors                 reciprocal lattice vectors
    12.598329867  0.006551679 -0.003209347     0.079367338  0.041361652  0.052004135
    -6.115967205 11.732017707  0.002930596    -0.000038290  0.085210963  0.023644362
    -5.899623179 -3.209322387 11.556393807     0.000022051 -0.000010122  0.086540631
  length of vectors
    12.598331979 13.230468734 13.366208949     0.103510341  0.088430569  0.086540634

VASP's OUTCAR for polymorph F2, relaxed in r2SCAN+D4
  FREE ENERGIE OF THE ION-ELECTRON SYSTEM (eV)
  ---------------------------------------------------
  free  energy   TOTEN  =      -954.36976023 eV
  energy  without entropy=     -954.36976023  energy(sigma->0) =     -954.36976023
  Edisp (eV):   -4.83096
  in kB      -1.00205    -1.01325    -0.94561    -0.01407    -0.03399    -0.03184
  external pressure =       -0.99 kB  Pullay stress =        0.00 kB
 VOLUME and BASIS-vectors are now :
 -----------------------------------------------------------------------------
  energy-cutoff  :      600.00
  volume of cell :     1725.07
      direct lattice vectors                 reciprocal lattice vectors
    12.644671076  0.000088651 -0.006128524     0.079109537  0.041269450  0.051844493
    -6.144508851 11.768716114  0.007730931     0.000010816  0.084961216  0.023544541
    -5.922337485 -3.212143195 11.593840053     0.000041810 -0.000034838  0.086264405
  length of vectors
    12.644672562 13.276209088 13.409290524     0.103195629  0.088163223  0.086264422

VASP's OUTCAR for polymorph S40, relaxed in r2SCAN+D3(BJ)
  FREE ENERGIE OF THE ION-ELECTRON SYSTEM (eV)
  ---------------------------------------------------
  free  energy   TOTEN  =      -478.0110745038 eV
  energy  without entropy=     -478.0110745038  energy(sigma->0) =     -478.01107450
 Edisp (eV)   -3.25382
  in kB      -0.99373    -0.99414    -1.00997     0.01020    -0.00552     0.00029
  external pressure =       -1.00 kB  Pullay stress =        0.00 kB
 VOLUME and BASIS-vectors are now :
 -----------------------------------------------------------------------------
  energy-cutoff  :      600.00
  volume of cell :      871.16
      direct lattice vectors                 reciprocal lattice vectors
     9.391473445 -0.014856327  0.001088729     0.106478881 -0.000827064 -0.005389005
     0.075376812  9.660130261  0.006772446     0.000165852  0.103529549 -0.017930297
     0.498958586  1.662441599  9.603554551    -0.000012188 -0.000072915  0.104141367
  length of vectors
     9.391485259  9.660426708  9.759146056     0.106618373  0.105070884  0.104141393

VASP's OUTCAR for polymorph S40, relaxed in r2SCAN+D4
  FREE ENERGIE OF THE ION-ELECTRON SYSTEM (eV)
  ---------------------------------------------------
  free  energy   TOTEN  =      -477.1517587254 eV
  energy  without entropy=     -477.1517587254  energy(sigma->0) =     -477.15175873
  Edisp (eV):   -2.36378
  in kB      -0.98350    -1.04375    -1.04585    -0.03319     0.01113    -0.00660
  external pressure =       -1.02 kB  Pullay stress =        0.00 kB
 VOLUME and BASIS-vectors are now :
 -----------------------------------------------------------------------------
  energy-cutoff  :      600.00
  volume of cell :      880.67
      direct lattice vectors                 reciprocal lattice vectors
     9.433001434 -0.036856835  0.012117431     0.106015631 -0.000570211 -0.005497714
     0.053152803  9.695544768  0.019375980     0.000426264  0.103173819 -0.018014081
     0.508579405  1.679815660  9.633007763    -0.000134215 -0.000206808  0.103852886
  length of vectors
     9.433081220  9.695709824  9.791591914     0.106159616  0.104735504  0.103853179

VASP's OUTCAR for polymorph S32, relaxed in r2SCAN+D3(BJ)
  FREE ENERGIE OF THE ION-ELECTRON SYSTEM (eV)
  ---------------------------------------------------
  free  energy   TOTEN  =      -478.01767267 eV
  energy  without entropy=     -478.01767267  energy(sigma->0) =     -478.01767267
 Edisp (eV)   -3.33243
  in kB      -0.17757    -0.10774    -0.14660     0.02259     0.03854    -0.01681
  external pressure =       -0.14 kB  Pullay stress =        0.00 kB
 VOLUME and BASIS-vectors are now :
 -----------------------------------------------------------------------------
  energy-cutoff  :      600.00
  volume of cell :      853.30
      direct lattice vectors                 reciprocal lattice vectors
     9.770805492  0.002645690 -0.003085586     0.102360281 -0.047449810  0.005463008
     4.127860612  8.905278680  0.004541822    -0.000037727  0.112322247 -0.023157939
     0.414037996  2.022520565  9.809095427     0.000032216 -0.000066934  0.101958641
  length of vectors
     9.770806338  9.815459349 10.023989724     0.112955549  0.114684693  0.101958668

VASP's OUTCAR for polymorph S32, relaxed in r2SCAN+D4
  FREE ENERGIE OF THE ION-ELECTRON SYSTEM (eV)
  ---------------------------------------------------
  free  energy   TOTEN  =      -477.13881092 eV
  energy  without entropy=     -477.13881092  energy(sigma->0) =     -477.13881092
  Edisp (eV):   -2.41518
  in kB      -1.22872    -1.21631    -1.20004     0.02310    -0.00738    -0.02798
  external pressure =       -1.22 kB  Pullay stress =        0.00 kB
 VOLUME and BASIS-vectors are now :
 -----------------------------------------------------------------------------
  energy-cutoff  :      600.00
  volume of cell :      863.85
      direct lattice vectors                 reciprocal lattice vectors
     9.810762979  0.003106251 -0.009498476     0.101949196 -0.047241399  0.005543744
     4.145150982  8.946407722  0.008298957    -0.000057823  0.111824978 -0.023154652
     0.409404186  2.038928443  9.845946152     0.000098400 -0.000139829  0.101589507
  length of vectors
     9.810768069  9.860048512 10.063175275     0.112499429  0.114197053  0.101589651

VASP's OUTCAR for polymorph S32, relaxed in r2SCAN+rVV10
  FREE ENERGIE OF THE ION-ELECTRON SYSTEM (eV)
  ---------------------------------------------------
  free  energy   TOTEN  =      -467.50756072 eV
  energy  without entropy=     -467.50756072  energy(sigma->0) =     -467.50756072
  in kB      -1.12034    -1.06546    -1.05224     0.01151    -0.00582     0.00166
  external pressure =       -1.08 kB  Pullay stress =        0.00 kB
 VOLUME and BASIS-vectors are now :
 -----------------------------------------------------------------------------
  energy-cutoff  :      600.00
  volume of cell :      852.70
      direct lattice vectors                 reciprocal lattice vectors
     9.773146821  0.001580844  0.004875943     0.102326161 -0.047427035  0.005410455
     4.124995595  8.901034369  0.010111730    -0.000006705  0.112375723 -0.022994370
     0.411471143  2.006308247  9.804903549    -0.000050880 -0.000092307  0.102010808
  length of vectors
     9.773148166  9.810407930 10.016522095     0.112912532  0.114704159  0.102010862

VASP's OUTCAR for polymorph F2-5, relaxed in r2SCAN+D3(BJ)
  FREE ENERGIE OF THE ION-ELECTRON SYSTEM (eV)
  ---------------------------------------------------
  free  energy   TOTEN  =      -955.97774961 eV
  energy  without entropy=     -955.97774961  energy(sigma->0) =     -955.97774961
 Edisp (eV)   -6.60844
  in kB      -3.53953    -3.58093    -3.47816    -0.03180    -0.03526    -0.04137
  external pressure =       -3.53 kB  Pullay stress =        0.00 kB
 VOLUME and BASIS-vectors are now :
 -----------------------------------------------------------------------------
  energy-cutoff  :      600.00
  volume of cell :     1718.24
      direct lattice vectors                 reciprocal lattice vectors
    12.596423352 -0.021483950 -0.000411197     0.079461383  0.042267677  0.051428249
    -6.254673473 11.763086663 -0.003759469     0.000145904  0.085096785  0.023479811
    -5.814428015 -3.192895545 11.607993341     0.000002862  0.000029057  0.086156960
  length of vectors
    12.596441679 13.322580915 13.369654615     0.103660662  0.088276756  0.086156965

VASP's OUTCAR for polymorph F2-5, relaxed in r2SCAN+D4
  FREE ENERGIE OF THE ION-ELECTRON SYSTEM (eV)
  ---------------------------------------------------
  free  energy   TOTEN  =      -954.23039636 eV
  energy  without entropy=     -954.23039636  energy(sigma->0) =     -954.23039636
  Edisp (eV):   -4.86892
  in kB      -0.91738    -0.90352    -0.85831    -0.03307    -0.04945    -0.03519
  external pressure =       -0.89 kB  Pullay stress =        0.00 kB
 VOLUME and BASIS-vectors are now :
 -----------------------------------------------------------------------------
  energy-cutoff  :      600.00
  volume of cell :     1711.75
      direct lattice vectors                 reciprocal lattice vectors
    12.594044779 -0.016022039  0.001341476     0.079450953  0.042313165  0.051499024
    -6.248412454 11.737387754 -0.003955427     0.000105965  0.085262167  0.023513425
    -5.813103451 -3.188497233 11.588025725    -0.000009161  0.000024205  0.086298041
  length of vectors
    12.594055042 13.296952475 13.350693860     0.103706352  0.088445065  0.086298045

VASP's OUTCAR for polymorph F2-5, relaxed in r2SCAN+rVV10
  FREE ENERGIE OF THE ION-ELECTRON SYSTEM (eV)
  ---------------------------------------------------
  free  energy   TOTEN  =      -935.00662276 eV
  energy  without entropy=     -935.00662276  energy(sigma->0) =     -935.00662276
  in kB      -0.71382    -0.67710    -0.61979    -0.04531    -0.04701    -0.04731
  external pressure =       -0.67 kB  Pullay stress =        0.00 kB
 VOLUME and BASIS-vectors are now :
 -----------------------------------------------------------------------------
  energy-cutoff  :      600.00
  volume of cell :     1689.66
      direct lattice vectors                 reciprocal lattice vectors
    12.550577181 -0.017087484  0.007840970     0.079702881  0.042320507  0.051778939
    -6.196073077 11.690032932 -0.017058143     0.000101891  0.085631286  0.023521315
    -5.809826182 -3.158715170 11.524730356    -0.000054076  0.000097953  0.086769512
  length of vectors
    12.550591263 13.230588894 13.287248457     0.104041497  0.088803039  0.086769584

VASP's OUTCAR for polymorph S28, relaxed in r2SCAN+D3(BJ)
  FREE ENERGIE OF THE ION-ELECTRON SYSTEM (eV)
  ---------------------------------------------------
  free  energy   TOTEN  =      -955.91810126 eV
  energy  without entropy=     -955.91810126  energy(sigma->0) =     -955.91810126
 Edisp (eV)   -6.50450
  in kB      -3.28926    -3.29667    -3.20588     0.01828    -0.04309     0.02647
  external pressure =       -3.26 kB  Pullay stress =        0.00 kB
 VOLUME and BASIS-vectors are now :
 -----------------------------------------------------------------------------
  energy-cutoff  :      600.00
  volume of cell :     1730.02
      direct lattice vectors                 reciprocal lattice vectors
    12.816899470 -0.016455727  0.002039837     0.077977062 -0.041269520 -0.050631125
     6.214890000 11.714542354  0.023015837     0.000105923  0.085263984  0.022295392
     5.876679606 -3.016963067 11.509813927    -0.000014031 -0.000163186  0.086846767
  length of vectors
    12.816910196 13.261066699 13.270766593     0.101720727  0.088130827  0.086846922

VASP's OUTCAR for polymorph S28, relaxed in r2SCAN+D4
  FREE ENERGIE OF THE ION-ELECTRON SYSTEM (eV)
  ---------------------------------------------------
  free  energy   TOTEN  =      -954.23525308 eV
  energy  without entropy=     -954.23525308  energy(sigma->0) =     -954.23525308
  Edisp (eV):   -4.83226
  in kB      -0.95388    -0.88415    -0.85335     0.02387    -0.05039     0.03101
  external pressure =       -0.90 kB  Pullay stress =        0.00 kB
 VOLUME and BASIS-vectors are now :
 -----------------------------------------------------------------------------
  energy-cutoff  :      600.00
  volume of cell :     1725.94
      direct lattice vectors                 reciprocal lattice vectors
    12.808031371 -0.014146650  0.000929858     0.078034035 -0.041335430 -0.050680611
     6.212690612 11.705859281  0.018440779     0.000092640  0.085342938  0.022343219
     5.871074232 -3.017335976 11.500778800    -0.000006458 -0.000133500  0.086918905
  length of vectors
    12.808039218 13.252358515 13.260533249     0.101815778  0.088219301  0.086919008

VASP's OUTCAR for polymorph S28, relaxed in r2SCAN+rVV10
  FREE ENERGIE OF THE ION-ELECTRON SYSTEM (eV)
  ---------------------------------------------------
  free  energy   TOTEN  =      -934.98642777 eV
  energy  without entropy=     -934.98642777  energy(sigma->0) =     -934.98642777
  in kB      -1.06630    -1.02853    -1.00434     0.04663    -0.06293     0.04831
  external pressure =       -1.03 kB  Pullay stress =        0.00 kB
 VOLUME and BASIS-vectors are now :
 -----------------------------------------------------------------------------
  energy-cutoff  :      600.00
  volume of cell :     1700.36
      direct lattice vectors                 reciprocal lattice vectors
    12.744041269  0.041968035 -0.025367054     0.078503138 -0.041528986 -0.051076300
     6.156118212 11.672048770 -0.028462343    -0.000238024  0.085855074  0.022461587
     5.870252632 -2.977586731 11.443456465     0.000173428  0.000121482  0.087328829
  length of vectors
    12.744135618 13.196034406 13.201461455     0.102450904  0.088744990  0.087329086

VASP's OUTCAR for polymorph S43, relaxed in r2SCAN+D3(BJ)
  FREE ENERGIE OF THE ION-ELECTRON SYSTEM (eV)
  ---------------------------------------------------
  free  energy   TOTEN  =      -955.90719051 eV
  energy  without entropy=     -955.90719051  energy(sigma->0) =     -955.90719051
 Edisp (eV)   -6.56027
  in kB      -3.40383    -3.39949    -3.34026     0.02202    -0.04911     0.03573
  external pressure =       -3.38 kB  Pullay stress =        0.00 kB
 VOLUME and BASIS-vectors are now :
 -----------------------------------------------------------------------------
  energy-cutoff  :      600.00
  volume of cell :     1729.97
      direct lattice vectors                 reciprocal lattice vectors
    12.706369065  0.029033227 -0.013791336     0.078743711 -0.042599535 -0.050042186
     6.325995816 11.698518489 -0.004377472    -0.000170875  0.085581817  0.022733195
     5.733610014 -3.082024643 11.645745140     0.000093187 -0.000018279  0.085817554
  length of vectors
    12.706409718 13.299382582 13.341534378     0.102564676  0.088549843  0.085817607

VASP's OUTCAR for polymorph S43, relaxed in r2SCAN+D4
  FREE ENERGIE OF THE ION-ELECTRON SYSTEM (eV)
  ---------------------------------------------------
  free  energy   TOTEN  =      -954.17339551 eV
  energy  without entropy=     -954.17339551  energy(sigma->0) =     -954.17339551
  Edisp (eV):   -4.83305
  in kB      -1.01897    -1.01216    -0.96137     0.00956    -0.06099     0.04210
  external pressure =       -1.00 kB  Pullay stress =        0.00 kB
 VOLUME and BASIS-vectors are now :
 -----------------------------------------------------------------------------
  energy-cutoff  :      600.00
  volume of cell :     1724.61
      direct lattice vectors                 reciprocal lattice vectors
    12.704273579  0.019026749 -0.011375337     0.078732540 -0.042576215 -0.050140001
     6.315753208 11.680336986 -0.000982296    -0.000107934  0.085674244  0.022758458
     5.737308482 -3.080867826 11.625140580     0.000077032 -0.000034422  0.085973326
  length of vectors
    12.704292920 13.278516922 13.324877060     0.102594184  0.088645559  0.085973367

VASP's OUTCAR for polymorph S43, relaxed in r2SCAN+rVV10
  FREE ENERGIE OF THE ION-ELECTRON SYSTEM (eV)
  ---------------------------------------------------
  free  energy   TOTEN  =      -934.93655393 eV
  energy  without entropy=     -934.93655393  energy(sigma->0) =     -934.93655393
  in kB      -1.05074    -0.97094    -1.04796     0.04755    -0.07507     0.05337
  external pressure =       -1.02 kB  Pullay stress =        0.00 kB
 VOLUME and BASIS-vectors are now :
 -----------------------------------------------------------------------------
  energy-cutoff  :      600.00
  volume of cell :     1697.58
      direct lattice vectors                 reciprocal lattice vectors
    12.641462020  0.012009146  0.000318954     0.079146518 -0.042599141 -0.050552151
     6.256068023 11.633308137 -0.008366191    -0.000082296  0.086020791  0.022892090
     5.726528816 -3.068658870 11.551576714    -0.000002245  0.000063476  0.086586244
  length of vectors
    12.641467728 13.208796891 13.253253341     0.103123121  0.089014780  0.086586268

VASP's OUTCAR for polymorph S147, relaxed in r2SCAN+D3(BJ)
  FREE ENERGIE OF THE ION-ELECTRON SYSTEM (eV)
  ---------------------------------------------------
  free  energy   TOTEN  =      -477.89373592 eV
  energy  without entropy=     -477.89373592  energy(sigma->0) =     -477.89373592
 Edisp (eV)   -3.30938
  in kB      -1.05333    -1.07351    -1.07693     0.00715    -0.02071    -0.00875
  external pressure =       -1.07 kB  Pullay stress =        0.00 kB
 VOLUME and BASIS-vectors are now :
 -----------------------------------------------------------------------------
  energy-cutoff  :      600.00
  volume of cell :      859.03
      direct lattice vectors                 reciprocal lattice vectors
     9.807611660  0.001717393 -0.005121261     0.101968923 -0.019087668  0.007579579
     1.812551900  9.681867183 -0.002599235    -0.000044865  0.103280493 -0.051284356
     0.168435340  4.491931771  9.046060149     0.000057715  0.000018870  0.110534918
  length of vectors
     9.807613147  9.850071233 10.101337818     0.104016587  0.115312391  0.110534935

VASP's OUTCAR for polymorph S147, relaxed in r2SCAN+D4
  FREE ENERGIE OF THE ION-ELECTRON SYSTEM (eV)
  ---------------------------------------------------
  free  energy   TOTEN  =      -477.01749708 eV
  energy  without entropy=     -477.01749708  energy(sigma->0) =     -477.01749708
  Edisp (eV):   -2.40662
  in kB      -1.14458    -1.13924    -1.12342     0.02005    -0.01215    -0.01363
  external pressure =       -1.14 kB  Pullay stress =        0.00 kB
 VOLUME and BASIS-vectors are now :
 -----------------------------------------------------------------------------
  energy-cutoff  :      600.00
  volume of cell :      867.11
      direct lattice vectors                 reciprocal lattice vectors
     9.834192708  0.011948422 -0.008987032     0.101716218 -0.019132256  0.007599145
     1.827566549  9.715914261 -0.000762624    -0.000171821  0.102952227 -0.051140755
     0.170030011  4.509416642  9.077403600     0.000100689 -0.000010292  0.110166887
  length of vectors
     9.834204073  9.886303151 10.137208924     0.103778511  0.114954632  0.110166933

VASP's OUTCAR for polymorph S147, relaxed in r2SCAN+rVV10
  FREE ENERGIE OF THE ION-ELECTRON SYSTEM (eV)
  ---------------------------------------------------
  free  energy   TOTEN  =      -467.37878691 eV
  energy  without entropy=     -467.37878691  energy(sigma->0) =     -467.37878691
  in kB      -0.92011    -1.12206    -0.98527    -0.09469     0.00707    -0.03433
  external pressure =       -1.01 kB  Pullay stress =        0.00 kB
 VOLUME and BASIS-vectors are now :
 -----------------------------------------------------------------------------
  energy-cutoff  :      600.00
  volume of cell :      854.21
      direct lattice vectors                 reciprocal lattice vectors
     9.789288677 -0.016265907  0.009796288     0.102112815 -0.019274993  0.007620400
     1.823524534  9.667398292  0.017560154     0.000223266  0.103491457 -0.051267429
     0.170443445  4.473302225  9.030814020    -0.000111202 -0.000180327  0.110823411
  length of vectors
     9.789307093  9.837893058 10.079438756     0.104195119  0.115494073  0.110823613

VASP's OUTCAR for polymorph S193, relaxed in r2SCAN+D3(BJ)
  FREE ENERGIE OF THE ION-ELECTRON SYSTEM (eV)
  ---------------------------------------------------
  free  energy   TOTEN  =      -477.9049543911 eV
  energy  without entropy=     -477.9049543911  energy(sigma->0) =     -477.90495439
 Edisp (eV)   -3.21021
  in kB      -1.09220    -1.03312    -1.04295     0.01991     0.01670     0.01081
  external pressure =       -1.06 kB  Pullay stress =        0.00 kB
 VOLUME and BASIS-vectors are now :
 -----------------------------------------------------------------------------
  energy-cutoff  :      600.00
  volume of cell :      886.23
      direct lattice vectors                 reciprocal lattice vectors
     8.760351159  0.008450878  0.001314567     0.114147210  0.002861275  0.004700966
    -0.247323339  9.858691145  0.004859839    -0.000099119  0.101426668  0.008496783
    -0.401013833 -0.859957890 10.260697410    -0.000014577 -0.000048406  0.097454636
  length of vectors
     8.760355334  9.861794134 10.304477232     0.114279795  0.101781993  0.097454649
